# Local structure and the atoms' vibrations: Sm4Au3Br11, polymorph S8

The nominal charges in Sm4Au3Br11 are Sm +2, Au +1 and Br -1.

Local structure and the atoms' vibrations of polymorph S8: near contacts, from the learned potential's harmonic phonons
| Pair | Contacts in the primitive cell | Mean length (Å) | Static variance (Å²) | Thermal σ² at 20 K (Å²) | At 300 K | Range of lengths (Å) | Range of σ² at 300 K |
| --- | --- | --- | --- | --- | --- | --- | --- |
| Br–Br | 1 | 3.187 | 0.0000 | 0.0025 | 0.0073 | 3.187 to 3.187 | 0.0073 to 0.0073 |
| Sm–Br | 55 | 2.965 | 0.0078 | 0.0026 | 0.0099 | 2.834 to 3.192 | 0.0058 to 0.0247 |
| Au–Br | 3 | 2.824 | 0.0053 | 0.0040 | 0.0292 | 2.727 to 2.902 | 0.0116 to 0.0559 |
| Sm–Au from 3.00 Å | 9 | 3.180 | 0.0165 | 0.0027 | 0.0185 | 3.003 to 3.390 | 0.0111 to 0.0317 |
| Sm–Au from 3.71 Å | 1 | 3.710 | 0.0000 | 0.0036 | 0.0293 | 3.710 to 3.710 | 0.0293 to 0.0293 |
| Au–Au | 12 | 2.721 | 0.0044 | 0.0015 | 0.0071 | 2.627 to 2.823 | 0.0038 to 0.0112 |

The atoms' vibrations in S8, where β is the reduced partition function ratio for a nominal isotope one unit heavier than the element's mean mass
| Element | Kinetic energy at 300 K (meV) | Mean force constant (N/m) | 1000 ln β per mass unit at 300 K | At 600 K |
| --- | --- | --- | --- | --- |
| Br | 39.80 | 65 | 0.49 | 0.12 |
| Sm | 39.74 | 116 | 0.25 | 0.06 |
| Au | 39.47 | 108 | 0.13 | 0.03 |

Limits and warnings
The motion is harmonic, so the peaks are symmetric. These values have no error bar of their own.
For these phonons DFT's structure of S8 was relaxed afresh in the learned potential, which changed it by −4.4% in volume and up to 0.37 Å in an atom's place. The phonons are those of the result, which can differ from the search's structure too.
The potential has no spins, so magnetic order, its heat capacity and its coupling to the lattice are left out.
For Au in S8 48% of the rms force isn't harmonic at 600 K, so that element's motion is rough from there.
No separate long-range electric term is added to the phonons, so the splitting of longitudinal from transverse optical modes is missing at Γ and rough near it.
The Au–Br shell has no clear end, as the next distance after 2.902 Å is 3.087 Å.
A shell ends at the widest gap in its distances that begins within 1.35 times the shortest. For loose contacts a small change of structure can move that end far, so their counts and means can't be compared between polymorphs. The Br–Br contacts stop at 3.187 Å, and the next is at 3.282 Å.
Neutrons are strongly absorbed by natural Sm, and that absorption is left out.

Wall time and hardware
The phonons, the pair distributions and the neutron spectra together, in the learned potential, for S8 (36 atoms in the cell): 32 s on one H100 and 20 CPU cores, both shared with up to five other calculations.
